# A search for the voltage window for S39: TaVCu18As3PO24

Its self-consistent runs, the preliminary ones and those for corrections included. Energies and band edges depend on the cutoff and k-points, and different programs and functionals share no zero
| Program | Functional | Cutoff (eV) | Cell | Å³/atom | k-points | Energy (eV) | Pressure (GPa) | Largest force (eV/Å) |
| --- | --- | --- | --- | --- | --- | --- | --- | --- |
| VASP | r2scan+rvv10 (spin) | 500 | Cu2O2 | 10.677 | 42 | −35.73753 |  | 0.0055 |
| VASP | r2scan+rvv10 (spin) | 600 | Cu2O2 | 10.638 | 57 | −35.72753 | −0.049 | 0.0028 |
| VASP | r2scan+rvv10 | 500 | Cu2O2 | 10.638 | 86 | −35.61277 |  | 0.0047 |
| VASP | r2scan+rvv10 (spin) | 500 | Cu2O2 | 10.638 | 86 | −35.73979 |  | 0.0046 |
| VASP | r2scan+rvv10 (spin) | 500 | Cu2O2 | 10.638 | 86 | −35.78829 |  | 0.0045 |
| VASP | r2scan+rvv10 (spin) | 500 | Cu4O4 | 10.638 | 48 | −71.57899 |  | 0.0021 |
| VASP | r2scan+rvv10 (spin) | 500 | Cu4O4 | 10.638 | 48 | −71.57279 |  | 0.0023 |
| VASP | r2scan+rvv10 (spin) | 500 | Cu4O4 | 10.638 | 50 | −71.60525 |  | 0.1669 |
| VASP | r2scan+rvv10 (spin) | 500 | Cu2O2 | 10.638 | 95 | −35.73916 |  | 0.0037 |
| VASP | r2scan+rvv10 (spin) | 500 | Cu8O8 | 10.638 | 24 | −143.19536 |  | 0.0030 |
| VASP | r2scan+rvv10 (spin) | 500 | Cu4O4 | 10.638 | 44 | −71.63943 |  | 0.0031 |
| VASP | r2scan+rvv10 (spin) | 500 | Cu2O2 | 10.638 | 88 | −35.73871 |  | 0.0046 |
| VASP | r2scan+rvv10 (spin) | 600 | Cu4O4 | 10.655 | 21 | −71.61340 | 0.177 | 0.0060 |
| VASP | r2scan+rvv10 | 600 | Cu2O2 | 10.623 | 57 | −35.60779 | −0.073 | 0.0115 |
| VASP | r2scan+rvv10 (spin) | 600 | Cu4O4 | 10.655 | 58 | −71.61332 | −0.104 | 0.0072 |
| VASP | r2scan+rvv10 | 600 | Cu2O2 | 10.623 | 728 | −35.60753 | −0.034 | 0.0119 |
| VASP | r2scan+rvv10 (spin) | 500 | Cu6As4O16 | 11.381 | 10 | −241.52475 |  | 0.5068 |
| VASP | r2scan+rvv10 (spin) | 600 | Cu6As4O16 | 11.255 | 10 | −241.53754 | −0.020 | 0.0106 |
| VASP | r2scan+rvv10 (spin) | 600 | Cu6As4O16 | 11.255 | 34 | −241.53813 | −0.003 | 0.0109 |
| VASP | r2scan+rvv10 | 500 | Cu6As4O16 | 11.255 | 16 | −239.69889 |  | 0.5558 |
| VASP | r2scan+rvv10 (spin) | 500 | Cu6As4O16 | 11.255 | 16 | −241.58876 |  | 0.0208 |
| VASP | r2scan+rvv10 (spin) | 500 | Cu6As4O16 | 11.255 | 16 | −241.67878 |  | 0.1320 |
| VASP | r2scan+rvv10 (spin) | 500 | Cu6As4O16 | 11.255 | 16 | −241.62341 |  | 0.0661 |
| VASP | r2scan+rvv10 (spin) | 500 | Cu6As4O16 | 11.255 | 16 | −241.63753 |  | 0.1377 |
| VASP | r2scan+rvv10 (spin) | 600 | Cu6As4O16 | 11.255 | 30 | −241.62855 | 0.015 | 0.1420 |
| VASP | r2scan+rvv10 (spin) | 500 | V2Cu2O6 | 9.872 | 14 | −106.99961 |  | 0.2339 |
| VASP | r2scan+rvv10 | 600 | V2Cu2O6 | 9.734 | 14 | −107.05013 | 0.247 | 0.0099 |
| VASP | r2scan+rvv10 | 600 | V2Cu2O6 | 9.734 | 40 | −107.05053 | 0.063 | 0.0083 |
| VASP | r2scan+rvv10 (spin) | 500 | V2Cu2O6 | 9.734 | 18 | −107.01932 |  | 0.0176 |
| VASP | r2scan+rvv10 | 500 | V2Cu2O6 | 9.734 | 18 | −107.01932 |  | 0.0178 |
| VASP | r2scan+rvv10 (spin) | 500 | Ta2P2O10 | 11.914 | 8 | −216.38634 |  | 0.1196 |
| VASP | r2scan+rvv10 | 600 | Ta2P2O10 | 11.618 | 8 | −216.46230 | −0.025 | 0.0230 |
| VASP | r2scan+rvv10 | 600 | Ta2P2O10 | 11.618 | 26 | −216.46298 | −0.044 | 0.0224 |
| VASP | r2scan+rvv10 (spin) | 500 | Li6P2O8 | 9.560 | 12 | −130.10770 |  | 0.0732 |
| VASP | r2scan+rvv10 | 600 | Li6P2O8 | 9.485 | 10 | −130.15363 | 0.030 | 0.0210 |
| VASP | r2scan+rvv10 | 600 | Li6P2O8 | 9.485 | 36 | −130.15378 | 0.026 | 0.0209 |
| VASP | r2scan+rvv10 (spin) | 500 | Li2Ta6O16 | 11.402 | 9 | −478.60386 |  | 0.1551 |
| VASP | r2scan+rvv10 | 600 | Li2Ta6O16 | 11.325 | 8 | −478.65099 | −0.007 | 0.0216 |
| VASP | r2scan+rvv10 | 600 | Li2Ta6O16 | 11.325 | 27 | −478.65028 | 0.002 | 0.0215 |
| VASP | r2scan+rvv10 (spin) | 500 | Cu4As8O16 | 15.526 | 6 | −280.96583 |  | 0.1649 |
| VASP | r2scan+rvv10 (spin) | 600 | Cu4As8O16 | 14.428 | 5 | −281.20014 | 0.046 | 0.0148 |
| VASP | r2scan+rvv10 | 500 | Cu4As8O16 | 14.428 | 7 | −279.27767 |  | 0.2517 |
| VASP | r2scan+rvv10 (spin) | 500 | Cu4As8O16 | 14.428 | 7 | −281.22024 |  | 0.0191 |
| VASP | r2scan+rvv10 (spin) | 500 | Cu4As8O16 | 14.428 | 7 | −281.17553 |  | 0.0247 |
| VASP | r2scan+rvv10 (spin) | 500 | Cu4As8O16 | 14.428 | 7 | −281.20867 |  | 0.0172 |
| VASP | r2scan+rvv10 (spin) | 600 | Cu4As8O16 | 14.428 | 12 | −281.20156 | −0.004 | 0.0156 |
| VASP | r2scan+rvv10 (spin) | 500 | Li6As2O8 | 10.332 | 12 | −132.84992 |  | 0.0724 |
| VASP | r2scan+rvv10 | 600 | Li6As2O8 | 10.284 | 10 | −132.88413 | −0.001 | 0.0179 |
| VASP | r2scan+rvv10 | 600 | Li6As2O8 | 10.284 | 30 | −132.88439 | −0.129 | 0.0178 |
| VASP | r2scan+rvv10 (spin) | 500 | Cu8O6 | 11.832 | 8 | −128.20244 |  | 0.0718 |
| VASP | r2scan+rvv10 (spin) | 600 | Cu8O6 | 11.708 | 12 | −128.16737 | 0.108 | 0.0049 |
| VASP | r2scan+rvv10 | 500 | Cu8O6 | 11.708 | 22 | −127.63371 |  | 0.0472 |
| VASP | r2scan+rvv10 (spin) | 500 | Cu8O6 | 11.708 | 22 | −128.21160 |  | 0.0051 |
| VASP | r2scan+rvv10 (spin) | 500 | Cu8O6 | 11.708 | 33 | −128.28874 |  | 0.0787 |
| VASP | r2scan+rvv10 (spin) | 500 | Cu8O6 | 11.708 | 22 | −128.24953 |  | 0.0057 |
| VASP | r2scan+rvv10 (spin) | 500 | Cu16O12 | 11.708 | 18 | −256.65429 |  | 0.1901 |
| VASP | r2scan+rvv10 (spin) | 600 | Cu16O12 | 11.688 | 7 | −256.57866 | 0.146 | 0.0082 |
| VASP | r2scan+rvv10 (spin) | 600 | Cu16O12 | 11.688 | 18 | −256.58313 | 0.076 | 0.0060 |
| VASP | r2scan+rvv10 (spin) | 500 | Ta9V1O25 | 13.617 | 6 | −723.97254 |  | 0.2615 |
| VASP | r2scan+rvv10 | 600 | Ta9V1O25 | 13.466 | 6 | −724.06855 | 0.009 | 0.0094 |
| VASP | r2scan+rvv10 | 600 | Ta9V1O25 | 13.466 | 12 | −724.06712 | 0.028 | 0.0109 |
| VASP | r2scan+rvv10 (spin) | 500 | Li4Cu4P4O16 | 9.932 | 10 | −243.60265 |  | 0.2986 |
| VASP | r2scan+rvv10 (spin) | 600 | Li4Cu4P4O16 | 9.725 | 7 | −243.68024 | 0.120 | 0.0305 |
| VASP | r2scan+rvv10 | 500 | Li4Cu4P4O16 | 9.725 | 10 | −241.80311 |  | 0.2473 |
| VASP | r2scan+rvv10 (spin) | 500 | Li4Cu4P4O16 | 9.725 | 10 | −243.64786 |  | 0.0276 |
| VASP | r2scan+rvv10 (spin) | 500 | Li4Cu4P4O16 | 9.725 | 10 | −243.65839 |  | 0.0318 |
| VASP | r2scan+rvv10 (spin) | 500 | Li4Cu4P4O16 | 9.725 | 10 | −243.64255 |  | 0.0271 |
| VASP | r2scan+rvv10 (spin) | 500 | Li4Cu4P4O16 | 9.725 | 10 | −243.65903 |  | 0.0335 |
| VASP | r2scan+rvv10 (spin) | 600 | Li4Cu4P4O16 | 9.725 | 30 | −243.69304 | 0.046 | 0.0298 |
